# Searches of neighbouring compositions: Cr2Se2O7

DFT here is VASP in r²SCAN+rVV10. “The potential” is a learned interatomic potential.

Cr2Se5O13, as DFT relaxed it:
P1; a 5.378, b 7.341, c 7.444, α 68.9, β 82.3, γ 85.4
Cr 0.012 0.918 0.032
Cr 0.929 0.242 0.523
Se 0.430 0.492 0.473
Se 0.153 0.452 0.046
Se 0.582 0.126 0.229
Se 0.069 0.816 0.513
Se 0.574 0.899 0.869
O 0.849 0.041 0.785
O 0.162 0.045 0.462
O 0.652 0.139 0.440
O 0.002 0.429 0.263
O 0.371 0.699 0.562
O 0.185 0.697 0.955
O 0.191 0.355 0.613
O 0.869 0.144 0.099
O 0.691 0.787 0.087
O 0.345 0.044 0.934
O 0.074 0.785 0.300
O 0.479 0.381 0.110
O 0.679 0.418 0.600
Cr has 6 O at 1.94–2.02 Å; Se has 3 O at 1.66–1.87 Å.

The relaxation of Cr2Se5O13 on the coarser k-mesh, printed by the script:
step   energy/eV  volume/Å³  force/(eV/Å)  pressure/GPa  cycles
   1  -202.54035    271.705        0.7327         2.259      20
   2   -202.5259     277.17        0.7216         1.355      12
   3  -202.59124    271.954        0.0668         0.044      13
   4  -202.59086     271.35        0.0641         0.009      11
   5  -202.59382    271.564         0.011         0.069      11

VASP's OSZICAR for Cr2Se5O13, on the final 5×4×4 k-mesh:
       N       E                     dE             d eps       ncg     rms          rms(c)
DAV:   1     0.244525120590E+04    0.24453E+04   -0.66715E+04 19206   0.184E+03
DAV:   2     0.179512486938E+03   -0.22657E+04   -0.21310E+04 24751   0.951E+02
DAV:   3    -0.236157348717E+03   -0.41567E+03   -0.39109E+03 29154   0.381E+02
DAV:   4    -0.275931495708E+03   -0.39774E+02   -0.38041E+02 30888   0.143E+02
DAV:   5    -0.278697511699E+03   -0.27660E+01   -0.25439E+01 29176   0.312E+01
DAV:   6    -0.279073016983E+03   -0.37551E+00   -0.34327E+00 30624   0.101E+01    0.485E+01
DAV:   7    -0.205062361984E+03    0.74011E+02   -0.11115E+02 28968   0.993E+01    0.232E+01
DAV:   8    -0.203292085854E+03    0.17703E+01   -0.11238E+01 30566   0.340E+01    0.170E+01
DAV:   9    -0.202131017909E+03    0.11611E+01   -0.82983E+00 29896   0.272E+01    0.905E+00
DAV:  10    -0.202478997184E+03   -0.34798E+00   -0.15791E+00 27688   0.737E+00    0.539E+00
DAV:  11    -0.202570783392E+03   -0.91786E-01   -0.39372E-01 30864   0.551E+00    0.171E+00
DAV:  12    -0.202589074721E+03   -0.18291E-01   -0.32953E-02 30320   0.218E+00    0.691E-01
DAV:  13    -0.202593989497E+03   -0.49148E-02   -0.15886E-02 29968   0.118E+00    0.359E-01
DAV:  14    -0.202593927216E+03    0.62281E-04   -0.22430E-03 27192   0.582E-01    0.215E-01
DAV:  15    -0.202594262361E+03   -0.33514E-03   -0.28582E-03 28576   0.317E-01    0.101E-01
DAV:  16    -0.202594258376E+03    0.39849E-05   -0.30648E-04 29440   0.284E-01    0.367E-02
DAV:  17    -0.202594312435E+03   -0.54059E-04   -0.11297E-04 24502   0.789E-02    0.219E-02
DAV:  18    -0.202594309633E+03    0.28015E-05   -0.13252E-05 14598   0.611E-02
   1 F= -.20259431E+03 E0= -.20259431E+03  d E =-.190381E-16  mag=     5.9998

Cr2Se4O11, as DFT relaxed it:
P21; a 6.979, b 7.243, c 9.404, α 90.0, β 98.2, γ 90.0
Cr 2a 0.318 0.492 0.131
Cr 2a 0.698 0.507 0.367
Se 2a 0.114 0.147 0.921
Se 2a 0.870 0.856 0.581
Se 2a 0.676 0.149 0.163
Se 2a 0.383 0.876 0.328
O 2a 0.162 0.346 0.242
O 2a 0.863 0.649 0.257
O 2a 0.565 0.352 0.205
O 2a 0.456 0.656 0.290
O 2a 0.472 0.607 0.990
O 2a 0.545 0.368 0.495
O 2a 0.131 0.690 0.092
O 2a 0.886 0.313 0.404
O 2a 0.191 0.366 0.961
O 2a 0.799 0.635 0.540
O 2a 0.599 0.996 0.293
Cr has 6 O at 1.92–2.05 Å; Se has 3 O at 1.67–1.82 Å.

The relaxation of Cr2Se4O11 on the coarser k-mesh, printed by the script:
step   energy/eV  volume/Å³  force/(eV/Å)  pressure/GPa  cycles
   1  -350.32731    490.781        0.2796        -2.568      19
   2  -350.45982    481.029        0.2795        -1.647      11
   3  -350.52281    468.614        0.1529         0.336      12
   4  -350.53738    468.947        0.0804         0.141      14
   5  -350.54534    470.721        0.0408         0.045      12
   6  -350.54413    471.103         0.041        -0.033      12
   7  -350.54734    470.493         0.011        -0.023      12

VASP's OSZICAR for Cr2Se4O11, on the final 4×3×3 k-mesh:
       N       E                     dE             d eps       ncg     rms          rms(c)
DAV:   1     0.520648739295E+04    0.52065E+04   -0.10963E+05  9664   0.187E+03
DAV:   2     0.746125439498E+03   -0.44604E+04   -0.42506E+04 12692   0.998E+02
DAV:   3    -0.265089986942E+03   -0.10112E+04   -0.93199E+03 16208   0.471E+02
DAV:   4    -0.453365361454E+03   -0.18828E+03   -0.17812E+03 17448   0.290E+02
DAV:   5    -0.478959183283E+03   -0.25594E+02   -0.24277E+02 17208   0.822E+01
DAV:   6    -0.483345187297E+03   -0.43860E+01   -0.41297E+01 17392   0.407E+01    0.595E+01
DAV:   7    -0.354060617643E+03    0.12928E+03   -0.88220E+01 16680   0.102E+02    0.290E+01
DAV:   8    -0.350833375881E+03    0.32272E+01   -0.29705E+01 17056   0.339E+01    0.218E+01
DAV:   9    -0.349918982631E+03    0.91439E+00   -0.96018E+00 17464   0.195E+01    0.138E+01
DAV:  10    -0.350348262275E+03   -0.42928E+00   -0.35267E+00 17408   0.114E+01    0.649E+00
DAV:  11    -0.350533635276E+03   -0.18537E+00   -0.77201E-01 17136   0.604E+00    0.176E+00
DAV:  12    -0.350541870832E+03   -0.82356E-02   -0.17642E-01 17432   0.305E+00    0.865E-01
DAV:  13    -0.350545240300E+03   -0.33695E-02   -0.24396E-02 16600   0.133E+00    0.378E-01
DAV:  14    -0.350546057496E+03   -0.81720E-03   -0.73865E-03 16688   0.719E-01    0.212E-01
DAV:  15    -0.350546711243E+03   -0.65375E-03   -0.21231E-03 17032   0.341E-01    0.828E-02
DAV:  16    -0.350546758159E+03   -0.46916E-04   -0.57444E-04 16552   0.210E-01    0.445E-02
DAV:  17    -0.350546792363E+03   -0.34204E-04   -0.10362E-04 13664   0.770E-02    0.273E-02
DAV:  18    -0.350546797246E+03   -0.48834E-05   -0.43887E-05  9120   0.601E-02
   1 F= -.35054680E+03 E0= -.35054680E+03  d E =-.101203E-11  mag=    11.9997

SeO2, as DFT relaxed it:
P42/mbc; a 8.278, b 8.278, c 5.065, α 90.0, β 90.0, γ 90.0
Se 8h 0.293 0.365 0.500
O 8h 0.328 0.559 0.500
O 8g 0.137 0.363 0.250
Se has 3 O at 1.64–1.81 Å.

The relaxation of SeO2 on the coarser k-mesh, printed by the script:
step   energy/eV  volume/Å³  force/(eV/Å)  pressure/GPa  cycles
   1   -223.5078    369.929         0.175        -1.127       9
   2  -223.56247    362.568        0.1992        -0.754      12
   3  -223.62285    347.287        0.0813         0.202      11
   4  -223.62374    347.027        0.0134         0.024      10

VASP's OSZICAR for SeO2, on the final 5×3×3 k-mesh:
       N       E                     dE             d eps       ncg     rms          rms(c)
DAV:   1    -0.223659881982E+03   -0.22366E+03   -0.29389E+00  2592   0.151E+01    0.148E+00
DAV:   2    -0.223638840661E+03    0.21041E-01   -0.26372E-01  2880   0.392E+00    0.798E-01
DAV:   3    -0.223638977101E+03   -0.13644E-03   -0.38000E-02  2712   0.102E+00    0.448E-01
DAV:   4    -0.223639726050E+03   -0.74895E-03   -0.10246E-02  2896   0.667E-01    0.141E-01
DAV:   5    -0.223639560886E+03    0.16516E-03   -0.96161E-04  2992   0.438E-01    0.461E-02
DAV:   6    -0.223639622071E+03   -0.61184E-04   -0.35070E-04  2744   0.103E-01    0.237E-02
DAV:   7    -0.223639632326E+03   -0.10255E-04   -0.19171E-05  1792   0.562E-02    0.816E-03
DAV:   8    -0.223639634572E+03   -0.22466E-05   -0.16170E-05  1200   0.404E-02
   1 F= -.22363963E+03 E0= -.22363963E+03  d E =-.484766E-21

The lowest states of the two searches for Cr4Se3O12, in the potential:
group  atoms  Å³/atom  meV/atom
R3        19    12.17       0.0
P3        19    12.22       0.0
P3        19    12.22       0.0
P-1       38    11.73       4.4
P1        38    11.69       7.1
P1        19    12.20       8.2
P1        19    12.21       8.2
P1        19    12.13       8.5
P1        19    12.14       8.5
R3        19    11.74       9.0
R3        19    11.75       9.0
R3        19    11.69       9.2

The lowest of them:
R3; a 4.977, b 4.977, c 32.327, α 90.0, β 90.0, γ 120.0
Cr 3a 0.667 0.333 0.240
Cr 3a 0.000 0.000 0.298
Cr 3a 0.333 0.667 0.240
Cr 3a 0.333 0.667 0.053
Se 3a 0.000 0.000 0.181
Se 3a 0.667 0.333 0.110
Se 3a 0.000 0.000 0.032
O 9b 0.319 0.318 0.202
O 9b 0.384 0.008 0.088
O 9b 0.273 0.347 0.011
O 9b 0.659 0.661 0.269
Cr has 6 O at 1.89–2.10 Å; Se has 3 O at 1.68–1.72 Å.

The lowest states of the two searches for Cr2Se3O9, in the potential:
group  atoms  Å³/atom  meV/atom
P63/m     28    13.52       0.0
P63/m     28    13.52       0.0
P-1       28    12.88      19.7
P-1       28    12.88      19.7
P1        28    13.09      22.7
R3        28    13.10      28.1
P-1       28    13.27      28.4
P-1       28    13.27      28.4
P1        28    12.74      37.0
P1        28    13.76      38.1
P1        28    13.43      49.1
P1        28    13.24      56.0

The lowest of them:
P63/m; a 7.764, b 7.764, c 7.252, α 90.0, β 90.0, γ 120.0
Cr 4f 0.333 0.667 0.559
Se 6h 0.270 0.307 0.250
O 6h 0.116 0.527 0.750
O 12i 0.235 0.417 0.432
Cr has 6 O at 1.92–2.03 Å; Se has 3 O at 1.67–1.74 Å.

The lowest states of the two searches for Cr2SeO5, in the potential:
group  atoms  Å³/atom  meV/atom
P-1       16    11.88       0.0
P-1       16    11.88       0.0
P1        32    11.86       3.5
P1        16    11.81       5.6
P1        16    11.81       5.6
P1        32    11.88       8.4
P-1       16    11.97      12.3
P-1       16    11.83      19.7
P-1       16    11.82      19.7
P1        16    11.81      32.0
Ama2      16    10.98      37.7
P1        24    11.66      43.6

The lowest of them:
P-1; a 4.983, b 5.668, c 7.252, α 101.8, β 92.1, γ 107.5
Cr 2i 0.482 0.736 0.513
Cr 2i 0.012 0.177 0.680
Se 2i 0.926 0.700 0.855
O 2i 0.733 0.560 0.412
O 2i 0.241 0.967 0.561
O 2i 0.788 0.706 0.061
O 2i 0.752 0.385 0.743
O 2i 0.741 0.869 0.757
Cr has 6 O at 1.90–2.06 Å; Se has 3 O at 1.67–1.74 Å.

The lowest states of the two searches for Cr2Se4O11, in the potential:
group  atoms  Å³/atom  meV/atom
P1        17    13.28       0.0
P1        17    13.28       0.0
P1        34    14.11       8.7
P1        34    14.67      10.3
P1        17    14.07      12.8
P1        17    14.86      13.8
P1        17    13.04      14.7
P1        17    12.93      16.4
P1        17    12.93      16.4
P1        17    12.63      20.1
P1        34    13.50      22.7
P1        34    12.79      24.8

The lowest of them:
P1; a 5.339, b 6.319, c 7.311, α 92.7, β 110.5, γ 100.2
Cr 0.765 0.283 0.417
Cr 0.233 0.697 0.592
Se 0.114 0.295 0.101
Se 0.925 0.815 0.932
Se 0.402 0.223 0.701
Se 0.607 0.772 0.310
O 0.882 0.201 0.198
O 0.107 0.728 0.816
O 0.980 0.098 0.889
O 0.346 0.640 0.367
O 0.650 0.349 0.632
O 0.845 0.607 0.397
O 0.390 0.197 0.218
O 0.594 0.739 0.804
O 0.742 0.985 0.480
O 0.264 0.996 0.547
O 0.153 0.375 0.598
Cr has 6 O at 1.92–2.04 Å; Se has 3 O at 1.64–1.82 Å.

The lowest states of the two searches for Cr2Se5O13, in the potential:
group  atoms  Å³/atom  meV/atom
P1        20    13.59       0.0
P1        20    13.59       0.0
P1        40    13.61       0.3
P1        20    13.62       0.5
P1        20    13.62       0.5
P1        40    13.71      14.1
P1        40    14.00      18.2
P1        20    14.05      19.9
P1        40    13.11      22.5
P1        20    13.66      22.9
P1        40    14.19      23.2
P1        40    13.88      23.8

The lowest of them:
P1; a 5.369, b 7.341, c 7.462, α 68.9, β 82.2, γ 85.0
Cr 0.012 0.918 0.031
Cr 0.928 0.241 0.523
Se 0.426 0.492 0.474
Se 0.156 0.452 0.049
Se 0.584 0.129 0.227
Se 0.068 0.817 0.512
Se 0.576 0.899 0.869
O 0.848 0.040 0.785
O 0.163 0.043 0.463
O 0.655 0.138 0.437
O 0.004 0.428 0.263
O 0.366 0.696 0.563
O 0.188 0.695 0.959
O 0.190 0.354 0.613
O 0.867 0.146 0.097
O 0.693 0.789 0.086
O 0.346 0.043 0.932
O 0.071 0.787 0.301
O 0.480 0.382 0.113
O 0.675 0.418 0.598
Cr has 6 O at 1.94–2.02 Å; Se has 3 O at 1.65–1.85 Å.

The lowest states of the two searches for Cr4SeO8, in the potential:
group  atoms  Å³/atom  meV/atom
I4mm      13    11.05       0.0
I4mm      13    11.05       0.0
P-1       26    10.47      24.5
P1        26    10.61      28.5
P1        26    10.60      28.5
P-1       26    10.36      45.3
P-1       26    10.36      45.3
C2/m      26    11.26      49.3
P1        26    10.64      49.7
P1        26    10.64      49.7
P1        13    11.72      51.1
C2        26    10.36      52.1

The lowest of them:
I4mm; a 8.568, b 8.568, c 3.913, α 90.0, β 90.0, γ 90.0
Cr 8d 0.000 0.679 0.104
Se 2a 0.000 0.000 0.892
O 8c 0.640 0.360 0.570
O 8d 0.000 0.350 0.604
Cr has 6 O at 1.97–2.00 Å; Se has 4 O at 1.83 Å.
